# The study of a defect in HSE06 for S64: NaLi6Cr8CuO28

Its self-consistent runs, the preliminary ones and those for corrections included. Energies and band edges depend on the cutoff and k-points, and different programs and functionals share no zero. A gap that is reported also takes in k-points off these meshes
| Program | Functional | Cutoff (eV) | Cell | Å³/atom | k-points | Energy (eV) | Band edges on its mesh (eV) | Pressure (GPa) | Largest force (eV/Å) |
| --- | --- | --- | --- | --- | --- | --- | --- | --- | --- |
| Our DFT code | r2scan+rvv10 | 500 | Na1Li6Cu1Cr8O28 | 12.801 | 14 | −52326.89210 | 4.0230 4.9797 | −0.183 | 0.0870 |
| Our DFT code | r2scan+rvv10 | 500 | Na1Li6Cu1Cr8O28 | 12.778 | 19 | −52326.89354 | 4.0496 4.9763 | 0.011 | 0.0092 |
| Our DFT code | r2scan+rvv10 | 500 | Na1Li6Cu1Cr8O28 | 12.778 | 52 | −52326.89353 | 4.0542 4.9703 | 0.011 | 0.0092 |
| Our DFT code | r2scan+rvv10 | 500 | Na1Li6Cu1Cr8O28 | 12.778 | 38 | −52326.89354 | 4.0542 4.9703 | 0.011 | 0.0092 |
| Our DFT code | r2scan (the frozen core as stored) | 500 | Na1Li6Cu1Cr8O28 | 12.778 | 14 | −52344.15198 | 4.0533 5.0101 | 0.793 | 0.0507 |
| Our DFT code | r2scan (the frozen core as stored) | 500 | Na1Li6Cu1Cr8O28 | 12.778 | 38 | −52344.15197 | 4.0626 4.9799 | 0.793 | 0.0507 |
| Our DFT code | r2scan (the frozen core as stored) | 500 | Na1Li6Cu1Cr8O28 | 12.778 | 38 | −52344.15197 | 4.0626 4.9799 |  |  |
| Our DFT code | hse06 (the frozen core as stored) | 500 | Na1Li6Cu1Cr8O28 | 12.778 | 7 | −52233.72834 | 3.7474 5.3694 |  |  |
| Our DFT code | r2scan (the frozen core as stored) | 500 | Na1Li6Cu1Cr8O28 | 12.778 | 19 | −52344.15197 | 4.0581 4.9858 | 0.793 | 0.0507 |
| VASP | r2scan | 420 | Na1Li6Cu1Cr8O28 | 12.778 | 19 | −401.82915 |  | −1.500 | 0.2119 |
| VASP | r2scan+rvv10 | 420 | Na1Li6Cu1Cr8O28 | 12.778 | 19 | −392.09915 |  | −2.288 | 0.2587 |
| Our DFT code | r2scan | 500 | Na1Li6Cu1Cr8O28 | 12.778 | 14 | −52344.12887 | 4.0552 5.0127 | 0.824 | 0.0447 |
| Our DFT code | r2scan | 500 | Na1Li6Cu1Cr8O28 | 12.778 | 38 | −52344.12885 | 4.0646 4.9825 | 0.824 | 0.0447 |
| Our DFT code | r2scan | 500 | Na1Li6Cu1Cr8O28 | 12.778 | 26 | −52344.12884 | 4.0646 4.9825 |  |  |

Its other runs
| Program | Run | Functional | Cutoff or basis | Atoms | k-mesh | Charge | Energy (eV) | Levels round the gap (eV) |
| --- | --- | --- | --- | --- | --- | --- | --- | --- |
| VASP | supercell | pbesol | 300 eV | 88 | one point |  | −638.36694 | 1.852 1.894 2.804 2.820 |
| VASP | supercell | pbesol | 300 eV | 87 | one point | -1 | −631.21589 | 1.730 1.782 2.671 2.710 |
| VASP | supercell | pbesol | 300 eV | 87 | one point | +1 | −634.22255 | 0.746 1.192 1.252 2.590 |
| VASP | supercell | pbesol | 300 eV | 87 | one point | +1 | −634.22722 | 0.745 1.198 1.259 2.590 |
| VASP | supercell | pbesol | 300 eV | 87 | one point | +1 | −632.62307 | 1.775 1.838 2.155 2.407 |
| VASP | supercell | pbesol | 300 eV | 87 | one point | -1 | −631.21303 | 1.719 1.787 2.676 2.709 |
| VASP | supercell | pbesol | 300 eV | 87 | one point |  | −632.95809 | 1.202 1.278 2.630 2.659; 1.097 1.635 1.684 2.640 |
| VASP | supercell | pbesol | 300 eV | 87 | one point |  | −632.95166 | 1.200 1.287 2.636 2.664; 1.097 1.637 1.691 2.645 |
| VASP | supercell | pbesol | 300 eV | 87 | one point |  | −632.95818 | 1.202 1.283 2.633 2.662; 1.085 1.638 1.687 2.643 |
| VASP | supercell | r2scan+rvv10 | 420 eV | 88 | one point |  | −784.25017 | 1.480 1.515 2.516 2.548 |
| VASP | supercell | r2scan+rvv10 | 420 eV | 87 | one point | -1 | −775.33553 | 1.366 1.412 2.394 2.422 |
| VASP | supercell | r2scan+rvv10 | 420 eV | 87 | one point | +1 | −775.51732 | 1.421 1.469 1.847 2.120 |
| VASP | supercell distorted for a carrier | pbesol | 300 eV | 87 | one point | -1 | −631.14843 | 1.715 1.955 2.682 2.725 |
| VASP | supercell distorted for a carrier | pbesol | 300 eV | 87 | one point | -1 | −631.11902 | 1.698 1.991 2.675 2.718 |
| VASP | supercell distorted for a carrier | pbesol | 300 eV | 87 | one point | -1 | −631.10371 | 1.682 2.014 2.667 2.710 |
| VASP | supercell distorted for a carrier | pbesol | 300 eV | 87 | one point | -1 | −631.10581 | 1.693 2.010 2.673 2.714 |
| VASP | supercell distorted for a carrier | pbesol | 300 eV | 87 | one point | -1 | −631.11060 | 1.689 2.012 2.671 2.712 |
| VASP | supercell distorted for a carrier | r2scan+rvv10 | 420 eV | 87 | one point | -1 | −775.20010 | 1.302 1.692 2.380 2.416 |
| VASP | supercell | pbesol | 300 eV | 87 | one point | -1 | −631.22281 | 1.727 1.792 2.677 2.712 |
| VASP | supercell | pbesol | 300 eV | 88 | one point |  | −638.35843 | 1.852 1.900 2.802 2.819 |
| VASP | supercell | hse06 | 420 eV | 87 | one point | -1 | −768.36537 | 1.066 1.109 2.787 2.832 |
| VASP | supercell | hse06 | 420 eV | 88 | one point |  | −775.07648 | 1.202 1.240 2.909 2.943 |
| VASP | supercell | hse06 | 420 eV | 87 | one point |  | −770.50827 | −0.488 −0.314 2.673 2.783; −0.171 1.564 2.264 2.681 |
